# Local structure and the atoms' vibrations: Fr5Hg, polymorph S9

Fr5Hg is treated as an alloy, with no charges.

Local structure and the atoms' vibrations of polymorph S9: near contacts, from PET-MAD's harmonic phonons
| Pair | Contacts in the primitive cell | Mean length (Å) | Static variance (Å²) | Thermal σ² at 20 K (Å²) | At 300 K | Range of lengths (Å) | Range of σ² at 300 K |
| --- | --- | --- | --- | --- | --- | --- | --- |
| Hg–Hg from 3.01 Å | 10 | 3.110 | 0.0110 | 0.0057 | 0.0601 | 3.014 to 3.333 | 0.0299 to 0.1702 |
| Hg–Hg from 3.70 Å | 2 | 3.757 | 0.0031 | 0.0165 | 0.2196 | 3.701 to 3.813 | 0.1815 to 0.2577 |
| Fr–Hg | 48 | 3.957 | 0.0063 | 0.0055 | 0.0572 | 3.828 to 4.207 | 0.0381 to 0.0946 |
| Fr–Fr | 4 | 4.591 | 0.0040 | 0.0045 | 0.0451 | 4.488 to 4.657 | 0.0401 to 0.0488 |

The atoms' vibrations in S9, where β is the reduced partition function ratio for a nominal isotope one unit heavier than the element's mean mass
| Element | Kinetic energy at 300 K (meV) | Mean force constant (N/m) | 1000 ln β per mass unit at 300 K | At 600 K |
| --- | --- | --- | --- | --- |
| Hg | 38.88 | 17 | 0.02 | 0.00 |
| Fr | 38.92 | 25 | 0.02 | 0.01 |

Limits and warnings
The motion is harmonic, so the peaks are symmetric. These values have no error bar of their own. In a shaken cell the potential's harmonic forces are 0.69 times r²SCAN+rVV10's, and σ² goes as the inverse square root of that ratio when cold and as its inverse when hot.
For these phonons DFT's structure of S9 was relaxed afresh in PET-MAD, which changed it by 11.3% in volume and up to 0.70 Å in an atom's place. The phonons are those of the result, which can differ from the search's structure too.
With the force constants interpolated between the supercell's own wave vectors, S9 has imaginary modes down to 0.20i THz, which are left out of any sum that meets them. At q = (−1/3, −1/15, 4/15) in the conventional cell's reciprocal axes, interpolation gives 0.20i THz, and a supercell that holds that wave vector gives 0.40 THz. So that mode is an artefact of the interpolation.
In S9 55% of the rms force at 100 K isn't harmonic, so its values at that temperature and above are rough.
The list of Fr–Fr contacts stops at a gap after 4.657 Å. The next, at 4.983 Å, is still a close one, so the count doesn't give the coordination number.
No neutron scattering length is tabulated for Fr in pymatgen, so no G(r) is given for neutrons.

Potential
The potential here is PET-MAD (pet-mad-s v1.6.0), an open one that learned r²SCAN and covers these elements. It has no spin–orbit coupling, and no bar covers that. Fr is given a mass of 223.02, and the heat and damage of radioactive decay are left out.

Wall time and hardware
The phonons and the pair distributions, in PET-MAD, for S9 (48 atoms in the cell): 184 s on 60 CPU cores, of which the potential used 32.
